# A search for the full decomposition for F1-1: Cs6SrCaEuHg2PbCl18

Its self-consistent runs, the preliminary ones and those for corrections included. Energies and band edges depend on the cutoff and k-points, and different programs and functionals share no zero
| Program | Functional | Cutoff (eV) | Cell | Å³/atom | k-points | Energy (eV) | Pressure (GPa) | Largest force (eV/Å) |
| --- | --- | --- | --- | --- | --- | --- | --- | --- |
| VASP | r2scan+rvv10 (spin) | 500 | Cl10Eu4 | 25.469 | 6 | −250.91174 |  | 0.0687 |
| VASP | r2scan+rvv10 (spin) | 600 | Cl10Eu4 | 24.952 | 12 | −251.00102 | −0.020 | 0.0089 |
| VASP | r2scan+rvv10 (spin) | 500 | Cl10Eu4 | 24.952 | 17 | −250.91765 |  | 0.0137 |
| VASP | r2scan+rvv10 (spin) | 500 | Cl10Eu4 | 24.952 | 17 | −250.93567 |  | 0.0099 |
| VASP | r2scan+rvv10 (spin) | 500 | Cl10Eu4 | 24.952 | 17 | −250.92375 |  | 0.0104 |
| VASP | r2scan+rvv10 (spin) | 500 | Cl10Eu4 | 24.952 | 17 | −250.91380 |  | 0.0112 |
| VASP | r2scan+rvv10 (spin) | 600 | Cl10Eu4 | 24.952 | 50 | −251.00104 | 0.069 | 0.0091 |
| VASP | r2scan+rvv10 (spin) | 500 | Hg2Cl2 | 28.271 | 12 | −111.72820 |  | 0.0287 |
| VASP | r2scan+rvv10 | 600 | Hg2Cl2 | 26.911 | 8 | −111.76092 | −0.021 | 0.0008 |
| VASP | r2scan+rvv10 | 600 | Hg2Cl2 | 26.911 | 27 | −111.76523 | 0.081 | 0.0091 |
| VASP | r2scan+rvv10 (spin) | 500 | Cs3Ca2Cl7 | 34.014 | 6 | −173.65631 |  | 0.0174 |
| VASP | r2scan+rvv10 | 600 | Cs3Ca2Cl7 | 33.076 | 3 | −173.69367 | 0.016 | 0.0057 |
| VASP | r2scan+rvv10 | 600 | Cs3Ca2Cl7 | 33.076 | 12 | −173.69771 | 0.052 | 0.0048 |
| VASP | r2scan+rvv10 (spin) | 500 | Cs9Hg9Cl27 | 33.381 | 3 | −895.74312 |  | 0.1172 |
| VASP | r2scan+rvv10 | 600 | Cs9Hg9Cl27 | 30.974 | 2 | −896.28238 | 0.041 | 0.0135 |
| VASP | r2scan+rvv10 | 600 | Cs9Hg9Cl27 | 30.974 | 6 | −896.29569 | 0.075 | 0.0198 |
| VASP | r2scan+rvv10 (spin) | 500 | Cs8Pb2Cl12 | 38.273 | 4 | −436.10275 |  | 0.0208 |
| VASP | r2scan+rvv10 | 600 | Cs8Pb2Cl12 | 36.974 | 2 | −436.16967 | 0.024 | 0.0078 |
| VASP | r2scan+rvv10 | 600 | Cs8Pb2Cl12 | 36.974 | 8 | −436.17145 | 0.057 | 0.0096 |
| VASP | r2scan+rvv10 (spin) | 500 | Cs2Pb4Cl10 | 31.418 | 5 | −359.18759 |  | 0.0124 |
| VASP | r2scan+rvv10 | 600 | Cs2Pb4Cl10 | 29.611 | 4 | −359.29524 | 0.028 | 0.0012 |
| VASP | r2scan+rvv10 | 600 | Cs2Pb4Cl10 | 29.611 | 12 | −359.29853 | 0.067 | 0.0021 |
| VASP | r2scan+rvv10 (spin) | 500 | Sr8Cs4Cl20 | 29.747 | 5 | −465.35392 |  | 0.0414 |
| VASP | r2scan+rvv10 | 600 | Sr8Cs4Cl20 | 28.901 | 3 | −465.44732 | 0.005 | 0.0069 |
| VASP | r2scan+rvv10 | 600 | Sr8Cs4Cl20 | 28.901 | 11 | −465.45145 | 0.061 | 0.0065 |
| VASP | r2scan+rvv10 (spin) | 500 | Cs1Ca1Cl3 | 31.678 | 13 | −68.51981 |  | 0.0260 |
| VASP | r2scan+rvv10 | 600 | Cs1Ca1Cl3 | 30.913 | 9 | −68.52860 | 0.010 | 0.0073 |
| VASP | r2scan+rvv10 | 600 | Cs1Ca1Cl3 | 30.913 | 44 | −68.53959 | 0.016 | 0.0076 |
| VASP | r2scan+rvv10 (spin) | 500 | Cs2Hg1Cl4 | 35.079 | 8 | −136.21806 |  | 0.0191 |
| VASP | r2scan+rvv10 | 600 | Cs2Hg1Cl4 | 34.041 | 5 | −136.23452 | 0.016 | 0.0030 |
| VASP | r2scan+rvv10 | 600 | Cs2Hg1Cl4 | 34.041 | 18 | −136.24742 | 0.041 | 0.0038 |
| VASP | r2scan+rvv10 (spin) | 500 | Eu1Hg1 | 28.669 | 10 | −88.91085 |  | 0.0000 |
| VASP | r2scan+rvv10 (spin) | 600 | Eu1Hg1 | 27.960 | 28 | −88.91604 | −0.032 | 0.0000 |
| VASP | r2scan+rvv10 (spin) | 500 | Eu2Hg2 | 27.960 | 20 | −177.74981 |  | 0.0000 |
| VASP | r2scan+rvv10 (spin) | 500 | Eu1Hg1 | 27.960 | 40 | −88.88183 |  | 0.0000 |
| VASP | r2scan+rvv10 (spin) | 500 | Eu2Hg2 | 27.960 | 56 | −177.77682 |  | 0.0000 |
| VASP | r2scan+rvv10 (spin) | 500 | Eu1Hg1 | 27.960 | 44 | −88.88738 |  | 0.0000 |
| VASP | r2scan+rvv10 (spin) | 500 | Eu2Hg2 | 27.960 | 58 | −177.85892 |  | 0.0000 |
| VASP | r2scan+rvv10 (spin) | 600 | Eu2Hg2 | 27.960 | 110 | −177.90772 | −0.195 | 0.0000 |
| VASP | r2scan+rvv10 (spin) | 500 | Eu1Ca4Hg5 | 27.018 | 6 | −335.42791 |  | 0.0922 |
| VASP | r2scan+rvv10 (spin) | 600 | Eu1Ca4Hg5 | 26.160 | 9 | −335.40161 | 0.015 | 0.0016 |
| VASP | r2scan+rvv10 (spin) | 500 | Eu2Ca8Hg10 | 26.160 | 12 | −670.68370 |  | 0.0516 |
| VASP | r2scan+rvv10 (spin) | 500 | Eu1Ca4Hg5 | 26.160 | 21 | −335.33461 |  | 0.0298 |
| VASP | r2scan+rvv10 (spin) | 500 | Eu1Ca4Hg5 | 26.160 | 20 | −335.30302 |  | 0.0358 |
| VASP | r2scan+rvv10 (spin) | 600 | Eu1Ca4Hg5 | 26.160 | 40 | −335.36628 | 0.130 | 0.0652 |
| VASP | r2scan+rvv10 (spin) | 500 | Sr2Hg1Pb1 | 33.282 | 8 | −146.24521 |  | 0.0000 |
| VASP | r2scan+rvv10 | 600 | Sr2Hg1Pb1 | 32.621 | 8 | −146.26113 | −0.039 | 0.0000 |
| VASP | r2scan+rvv10 | 600 | Sr2Hg1Pb1 | 32.621 | 16 | −146.27651 | −0.131 | 0.0000 |
| VASP | r2scan+rvv10 | 600 | Sr2Hg1Pb1 | 32.621 | 16 | −146.27651 | −0.132 | 0.0000 |
| VASP | r2scan+rvv10 (spin) | 500 | Pb1Eu1Ca1Hg1 | 29.624 | 8 | −157.77116 |  | 0.0000 |
| VASP | r2scan+rvv10 (spin) | 600 | Pb1Eu1Ca1Hg1 | 28.739 | 8 | −157.81219 | −0.069 | 0.0000 |
| VASP | r2scan+rvv10 (spin) | 500 | Pb2Eu2Ca2Hg2 | 28.739 | 20 | −315.56780 |  | 0.0000 |
| VASP | r2scan+rvv10 (spin) | 500 | Pb1Eu1Ca1Hg1 | 28.739 | 16 | −157.79630 |  | 0.0000 |
| VASP | r2scan+rvv10 (spin) | 500 | Pb2Eu2Ca2Hg2 | 28.739 | 16 | −315.55569 |  | 0.0188 |
| VASP | r2scan+rvv10 (spin) | 600 | Pb1Eu1Ca1Hg1 | 28.739 | 45 | −157.83190 | 0.041 | 0.0000 |
| VASP | r2scan+rvv10 (spin) | 500 | Ca1Eu1Hg2 | 27.867 | 8 | −150.42448 |  | 0.0000 |
| VASP | r2scan+rvv10 (spin) | 600 | Ca1Eu1Hg2 | 26.928 | 8 | −150.47629 | −0.068 | 0.0000 |
| VASP | r2scan+rvv10 (spin) | 500 | Ca2Eu2Hg4 | 26.928 | 20 | −301.03982 |  | 0.0000 |
| VASP | r2scan+rvv10 (spin) | 500 | Ca1Eu1Hg2 | 26.928 | 16 | −150.47990 |  | 0.0000 |
| VASP | r2scan+rvv10 (spin) | 500 | Ca2Eu2Hg4 | 26.928 | 16 | −300.99985 |  | 0.0129 |
| VASP | r2scan+rvv10 (spin) | 600 | Ca2Eu2Hg4 | 26.928 | 32 | −301.12535 | −0.119 | 0.0000 |
| VASP | r2scan+rvv10 (spin) | 500 | Ca2Hg1Pb1 | 28.552 | 8 | −130.43954 |  | 0.0000 |
| VASP | r2scan+rvv10 | 600 | Ca2Hg1Pb1 | 27.984 | 8 | −130.46318 | 0.113 | 0.0000 |
| VASP | r2scan+rvv10 | 600 | Ca2Hg1Pb1 | 27.984 | 16 | −130.47965 | −0.079 | 0.0000 |
| VASP | r2scan+rvv10 | 600 | Ca2Hg1Pb1 | 27.984 | 16 | −130.47966 | −0.078 | 0.0000 |
| VASP | r2scan+rvv10 (spin) | 500 | Eu2Hg1Pb1 | 30.602 | 8 | −185.03877 |  | 0.0000 |
| VASP | r2scan+rvv10 (spin) | 600 | Eu2Hg1Pb1 | 29.791 | 8 | −185.08946 | 0.010 | 0.0000 |
| VASP | r2scan+rvv10 (spin) | 500 | Eu2Hg1Pb1 | 29.791 | 16 | −185.02351 |  | 0.0000 |
| VASP | r2scan+rvv10 (spin) | 500 | Eu2Hg1Pb1 | 29.791 | 16 | −185.06621 |  | 0.0000 |
| VASP | r2scan+rvv10 (spin) | 500 | Eu4Hg2Pb2 | 29.791 | 20 | −370.08602 |  | 0.0000 |
| VASP | r2scan+rvv10 (spin) | 500 | Eu4Hg2Pb2 | 29.791 | 20 | −370.06984 |  | 0.0000 |
| VASP | r2scan+rvv10 (spin) | 500 | Eu4Hg2Pb2 | 29.791 | 16 | −370.02258 |  | 0.0111 |
| VASP | r2scan+rvv10 (spin) | 600 | Eu2Hg1Pb1 | 29.791 | 45 | −185.11467 | −0.014 | 0.0000 |
